# Phonons of Ge in DFT: Si3SnGeO9

Calculated with VASP (r²SCAN+rVV10) and phonopy.

## The displacements

| Run | Atom | Displacement (Å) | Energy above the undisplaced cell (meV) | Restoring force over displacement (eV/Å²) | Electronic steps |
| --- | --- | --- | --- | --- | --- |
| 1 | Ge 1 | 0.0107 −0.0160 0.0053 | 2.53 | 11.600 | 21 |
| 2 | Ge 1 | −0.0107 0.0160 −0.0053 | 2.48 | 12.010 | 30 |

## The run that the report quotes

```
DAV:  24    -0.537728259952E+03    0.16794E-04   -0.27528E-05  6712   0.700E-02    0.267E-01
DAV:  25    -0.537728268065E+03   -0.81129E-05   -0.35394E-06  3652   0.446E-02    0.263E-01
DAV:  26    -0.537728270291E+03   -0.22259E-05   -0.19147E-06  2916   0.428E-02    0.254E-01
DAV:  27    -0.537728261095E+03    0.91962E-05   -0.15769E-05  4620   0.128E-01    0.209E-01
DAV:  28    -0.537728275914E+03   -0.14819E-04   -0.18383E-05  6076   0.135E-01    0.168E-01
DAV:  29    -0.537728279237E+03   -0.33223E-05   -0.17417E-05  5744   0.375E-02    0.158E-01
DAV:  30    -0.537728279560E+03   -0.32334E-06   -0.80835E-06  4356   0.224E-02
   1 F= -.53772828E+03 E0= -.53772828E+03  d E =-.460835E-24
```

```
  FREE ENERGIE OF THE ION-ELECTRON SYSTEM (eV)
  ---------------------------------------------------
  free  energy   TOTEN  =      -537.72827956 eV

  energy  without entropy=     -537.72827956  energy(sigma->0) =     -537.72827956
 POSITION                                       TOTAL-FORCE (eV/Angst)
 -----------------------------------------------------------------------------------
      5.64482     -8.46723      2.82241         0.129944     -0.191449      0.064545
      5.65551     -0.00000     -5.65551         0.005818      0.000216      0.002255
      5.65551      2.82775     -2.82775         0.000944      0.000305      0.001165
     -2.82775     -2.82775     -5.65551        -0.004956     -0.006892     -0.003863
      8.48326      0.00000     -2.82775        -0.001955     -0.003740     -0.000998
      2.82775      0.00000     -8.48326        -0.004168      0.003214      0.000404
      0.00000     -2.82775     -2.82775         0.002693     -0.002715      0.000485
      2.82775     -2.82775      0.00000        -0.004912      0.004687      0.004674
      0.00000     -5.65551     -5.65551         0.000069     -0.000267      0.000218
      2.82775     -5.65551     -2.82775        -0.000433      0.000525     -0.000191
     -2.82775      0.00000     -8.48326         0.000956      0.000944      0.001820
      0.00000     -0.00000     -5.65551         0.001674      0.000533     -0.001284
      5.65551     -5.65551     -0.00000         0.001458      0.002559     -0.000462
      2.82775      0.00000     -2.82775         0.000991     -0.005835     -0.000031
      5.65551      0.00000      0.00000        -0.000269      0.001190      0.000095
      2.82775     -2.82775     -5.65551        -0.002461     -0.006337      0.002152
      5.65551     -2.82775     -2.82775        -0.000096      0.000069     -0.000429
      0.00000      2.82775     -8.48326         0.006501      0.004560     -0.003200
      2.82775      2.82775     -5.65551        -0.000530      0.000585     -0.000241
      8.48326     -2.82775      0.00000        -0.000246     -0.000035      0.001034
      1.41388     -9.89714     -4.24163        -0.008782      0.013863     -0.004740
      7.06939      1.41388     -4.24163        -0.001146      0.002216      0.001760
      7.06939      4.24163     -1.41388        -0.000742     -0.000091      0.000259
     -1.41388     -1.41388     -4.24163        -0.000247      0.002897     -0.001010
      4.24163     -7.06939      1.41388        -0.077408      0.081262     -0.073956
      4.24163      1.41388     -7.06939         0.001059     -0.000003      0.000414
      1.41388     -1.41388     -1.41388        -0.052723      0.057817      0.038150
     -1.41388     -4.24163     -7.06938         0.001064     -0.000405     -0.000326
      1.41388     -4.24163     -4.24163        -0.002014      0.002570      0.001191
      4.24163     -4.24163     -1.41388        -0.001458      0.000647     -0.002463
     -1.41388      1.41388     -7.06939        -0.002045      0.001158     -0.002072
      1.41388      1.41388     -4.24163         0.000685     -0.000960     -0.000364
      7.06939     -4.24163      1.41388        -0.000097     -0.000439      0.000424
      4.24163      1.41388     -1.41388        -0.000028      0.000472     -0.000426
      1.41388     -1.41388     -7.06938         0.000526     -0.001328      0.000526
      4.24163     -1.41388     -4.24163        -0.000637      0.002842     -0.000625
      7.06938     -1.41388     -1.41388         0.000451     -0.000676      0.001334
      1.41388      4.24163     -7.06939         0.000171     -0.000490      0.000656
      4.24163      4.24163     -4.24163        -0.000227      0.000836     -0.000220
      4.24163     -4.24163     -7.06938         0.012577      0.035696     -0.026660
 -----------------------------------------------------------------------------------
    total drift:                               -0.000058      0.001546     -0.003810
```

## Frequencies at the wave vectors that the supercell holds, in THz

(−0.100, −0.450, −0.150): 2.15 2.60 5.24 7.62 8.51 8.58

(0.000, −0.500, 0.500): 2.35 2.35 7.21 7.21 8.16 8.16

(0.400, 0.300, 0.100): 2.53 2.68 4.78 7.93 8.31 8.45

(−0.400, 0.200, 0.400): 3.07 3.37 5.61 6.86 8.24 8.28

(−0.500, 0.250, −0.250): 3.40 3.40 6.20 6.20 8.23 8.23
